# Charges and bonding: Fe2CN2O, polymorph S48

The nominal charges in Fe2CN2O are Fe +2, C +4, N -3 and O -2.

Charges and bonding of Fe2CN2O in polymorph S48
Structure: S48 (P21/c), 48 atoms
Spins: collinear, with opposed sublattices, the lowest order found in this cell; U − J: Fe 3.9 eV, as calculated in VASP for this composition, chosen within the range tried to match HSE06's gap
No gap as relaxed, with no U and the relaxation's own spin order: S48 (P21/c)
Method: Bader basins of the density in r²SCAN+U with rVV10, by critic2

Bader charges (e) and basin volumes (Å³), as each element's mean (± is the change with lighter settings and to HSE06, and at least 0.01)
Fe: +1.43 ± 0.02, nominal charge +2, volume 8.8, sites from +1.41 to +1.45
C: +1.79 ± 0.01, nominal charge +4, volume 5.7
N: -1.62 ± 0.01, nominal charge -3, volume 12.9
O: -1.42 ± 0.01, nominal charge -2, volume 10.7
Nominal charges are assumed with the formula, for every polymorph alike, and need not be this structure's oxidation states

Hirshfeld charges (e), as each element's mean
Fe +0.30, C +0.15, N -0.22, O -0.29

Least density on the line between neighbours (e/Å³), as a mean, with their mean distance and the ELF there
C–N: 2.87 at 1.23 Å, ELF 0.80
Fe–N: 0.42 at 2.15 Å, ELF 0.16
Fe–O: 0.41 at 2.14 Å, ELF 0.13
Fe–Fe: 0.15 at 2.89 Å, ELF 0.09

Range of the smooth density's electrostatic energy at the nuclei, among each element's sites (eV; not core levels: no exchange, correlation or one-centre terms)
Fe 0.06, C 0.07, N 0.08, O 0.04

Moments of 0.1 μB or more, in spheres (radii Fe 0.95 Å; the spin outside is missed, so projected moments can be larger)
Fe -3.46, +3.47, +3.45, -3.46, -3.46, +3.47, +3.46, -3.46, -3.46, +3.47, +3.46, -3.46, -3.46, +3.47, +3.46, -3.46

Wall time and hardware
r²SCAN+rVV10+U, self-consistent (for the charges), in VASP at 600 eV, 48 atoms of S48 (P21/c), 68 k-points, 255 bands: 15052 s on 60 CPU cores (AMD EPYC)
r²SCAN+rVV10+U, ELF of converged orbitals (for the charges), in VASP at 600 eV, 48 atoms of S48 (P21/c), 68 k-points, 255 bands: 61 s on 60 CPU cores (AMD EPYC)
r²SCAN+U, self-consistent (for the charges' error bars), in VASP at 500 eV, 48 atoms of S48 (P21/c), 4 k-points, 255 bands: 523 s on 60 CPU cores (AMD EPYC)
HSE06, self-consistent from converged r²SCAN+U orbitals (for the charges' error bars), in VASP at 500 eV, 48 atoms of S48 (P21/c), 4 k-points, 255 bands: 3159 s on 60 CPU cores (AMD EPYC)
Bader basins in critic2, 48 atoms of S48 (P21/c), grid 54×90×480: 4.5 s with 16 CPU threads (AMD EPYC)
Hirshfeld charges in critic2, 48 atoms of S48 (P21/c), grid 54×90×480: 11.5 s with 16 CPU threads (AMD EPYC)
